# The melt: density, structure, diffusion, conductivity and viscosity: Na4MnSiPt2Pb4CSeF36, polymorph S163

The nominal charges in Na4MnSiPt2Pb4CSeF36 are Na +1, Mn +4, Si +4, Pt +4, Pb +2, C +4, Se +4 and F -1.

Molten Na4MnSiPt2Pb4CSeF36 at zero pressure in the learned potential (400 atoms, classical nuclei, 20 ps for the density and 50 ps for the rest); ± is from blocks of the runs, and the density's is doubled for their correlation
T (K)  density (g/cm³)  viscosity (mPa s)  σ, nominal ions independent (S/cm)  σ, all together (S/cm)
910    3.924 ± 0.077    3.18 ± 0.48        4.89 ± 0.37                         0.78 ± 0.28
1040   3.686 ± 0.039    1.17 ± 0.14        7.03 ± 0.70                         0.78 ± 0.17
1170   3.348 ± 0.076    1.91 ± 0.57        8.33 ± 0.51                         0.80 ± 0.14

Each run's volume; one that boiled, drifted steadily by over 6%, or is hotter than one that swelled is left out of the other blocks
T (K)  over the crystal's at rest  drift in the run (%)  kept
910    1.29 ± 0.03                 -2.0                  yes
1040   1.37 ± 0.01                 2.2                   yes
1170   1.51 ± 0.03                 -1.4                  yes

Straight lines from 910 to 1170 K, against the temperatures found
volume expansion (10⁻⁶/K)  577 ± 109
heat capacity (k/atom)     3.91 ± 0.20

Diffusion in the melt (10⁻⁵ cm²/s), not corrected for the small box, which lowers it; ± is from resampling the atoms
element  910 K        1040 K       1170 K
C        3.07 ± 0.66  5.71 ± 1.44  5.34 ± 1.13
F        1.45 ± 0.08  2.41 ± 0.16  3.60 ± 0.18
Na       2.50 ± 0.41  4.07 ± 0.50  5.20 ± 0.49
Si       1.56 ± 0.51  2.12 ± 0.85  6.39 ± 1.20
Mn       0.60 ± 0.14  1.08 ± 0.24  2.19 ± 0.50
Se       2.34 ± 0.52  5.17 ± 1.62  6.09 ± 1.11
Pt       0.64 ± 0.05  0.90 ± 0.09  1.75 ± 0.28
Pb       1.00 ± 0.11  1.67 ± 0.16  2.34 ± 0.27

First neighbours in the melt at 910 K, to the nearest bin of 0.05 Å, for pairs with a first shell or a smoothed g(r) of 1.5 or more; a shell is doubtful if g(r) has an earlier minimum, if it ends within 0.3 Å of the range gathered, or if a hotter run lacks it or has its peak over 0.2 Å away
pair   peak (Å)  its g  counted to (Å)  second round the first  first round the second  shell
C–C    4.73      5.6                                                                    not counted: its tallest peak, with no clear end
C–F    1.33      36.1   1.75            4.00                    0.11                    clear
C–Si   5.23      1.8                                                                    not counted: its tallest peak, with no clear end
C–Mn   5.33      1.8    5.75            0.63                    0.63                    doubtful
C–Se   4.53      3.5                                                                    not counted: its tallest peak, with no clear end
F–F    2.68      1.9    4.15            10.71                   10.71                   clear
F–Na   2.23      3.0    3.40            0.78                    7.00                    clear
F–Si   1.62      19.7   2.50            0.15                    5.35                    clear
F–Mn   1.78      15.2   2.85            0.16                    5.83                    clear
F–Se   1.73      11.9   2.30            0.12                    4.25                    clear
F–Pt   1.93      19.1   2.55            0.33                    6.00                    clear
F–Pb   2.27      2.7    3.60            0.90                    8.12                    clear
Na–Na  3.98      1.6    5.30            2.45                    2.45                    doubtful
Na–Si  3.58      4.5    5.15            0.90                    3.59                    clear
Na–Mn  3.53      3.9    4.95            0.73                    2.92                    clear
Na–Se  3.83      2.8    5.85            0.85                    3.42                    doubtful: 0.61 and 2.43 to an earlier minimum at 5.10 Å
Na–Pt  3.43      3.9    5.20            1.66                    3.33                    clear
Na–Pb  4.03      2.1    5.60            3.15                    3.15                    clear
Si–Si  5.03      3.2                                                                    not counted: its tallest peak, with no clear end
Si–Mn  5.43      2.4                                                                    not counted: its tallest peak, with no clear end
Si–Se  5.53      2.0                                                                    not counted: its tallest peak, with no clear end
Si–Pt  5.48      2.2                                                                    not counted: its tallest peak, with no clear end
Si–Pb  3.93      2.3    5.30            2.13                    0.53                    doubtful
Mn–Pb  3.93      4.2    5.25            3.90                    0.98                    doubtful
Se–Se  5.03      1.9                                                                    not counted: its tallest peak, with no clear end
Se–Pb  4.33      1.6    5.45            2.17                    0.54                    clear
Pt–Pb  3.98      3.5    5.30            3.57                    1.79                    clear
Pb–Pb  4.33      3.1    5.80            3.81                    3.81                    doubtful

Wall time and hardware
Molecular dynamics of the melt at three temperatures in the learned potential, 400 atoms, 130027 configurations: 817 s on one NVIDIA H100 shared with up to 3 other runs
